# The study of a defect in HSE06 for S2: Ga2Sb5F21

Its self-consistent runs, the preliminary ones and those for corrections included. Energies and band edges depend on the cutoff and k-points, and different programs and functionals share no zero. A gap that is reported also takes in k-points off these meshes
| Program | Functional | Cutoff (eV) | Cell | Å³/atom | k-points | Energy (eV) | Band edges on its mesh (eV) | Pressure (GPa) | Largest force (eV/Å) |
| --- | --- | --- | --- | --- | --- | --- | --- | --- | --- |
| Our DFT code | r2scan+rvv10 | 500 | Ga2Sb5F21 | 14.292 | 16 | −57072.74081 | 3.2981 8.3968 | −0.672 | 0.1641 |
| Our DFT code | r2scan+rvv10 | 500 | Ga2Sb5F21 | 14.174 | 16 | −57072.75005 | 3.4002 8.5298 | 0.008 | 0.0088 |
| Our DFT code | r2scan+rvv10 | 500 | Ga2Sb5F21 | 14.174 | 50 | −57072.75007 | 3.4261 8.5298 | 0.008 | 0.0088 |
| Our DFT code | r2scan (the frozen core as stored) | 500 | Ga2Sb5F21 | 14.174 | 19 | −57092.11045 | 3.4314 8.5720 | 1.056 | 0.0370 |
| Our DFT code | r2scan (the frozen core as stored) | 500 | Ga2Sb5F21 | 14.174 | 50 | −57092.11045 | 3.4314 8.5720 | 1.056 | 0.0370 |
| Our DFT code | r2scan (the frozen core as stored) | 500 | Ga2Sb5F21 | 14.174 | 50 | −57092.11045 | 3.4314 8.5720 |  |  |
| Our DFT code | hse06 (the frozen core as stored) | 500 | Ga2Sb5F21 | 14.174 | 10 | −56989.43956 | 2.8656 8.9384 |  |  |
| Our DFT code | r2scan (the frozen core as stored) | 500 | Ga2Sb5F21 | 14.174 | 28 | −57092.11043 | 3.4334 8.5337 | 1.056 | 0.0370 |
| VASP | r2scan | 420 | Ga2Sb5F21 | 14.174 | 28 | −288.86694 |  | −4.475 | 0.2546 |
| VASP | r2scan+rvv10 | 420 | Ga2Sb5F21 | 14.174 | 28 | −281.93308 |  | −5.448 | 0.2647 |
| Our DFT code | r2scan | 500 | Ga2Sb5F21 | 14.174 | 19 | −57092.11070 | 3.4332 8.5730 | 1.066 | 0.0398 |
| Our DFT code | r2scan | 500 | Ga2Sb5F21 | 14.174 | 50 | −57092.11070 | 3.4332 8.5730 | 1.066 | 0.0398 |
| Our DFT code | r2scan | 500 | Ga2Sb5F21 | 14.174 | 19 | −57092.11070 | 3.4332 8.5730 |  |  |

Its other runs
| Program | Run | Functional | Cutoff or basis | Atoms | k-mesh | Charge | Energy (eV) | Levels round the gap (eV) |
| --- | --- | --- | --- | --- | --- | --- | --- | --- |
| VASP | supercell | pbesol | 300 eV | 84 | one point |  | −412.18441 | 0.831 0.867 5.309 5.597 |
| VASP | supercell | pbesol | 300 eV | 84 | one point | +1 | −423.51981 | 0.899 0.951 3.597 3.697 |
| VASP | supercell | pbesol | 300 eV | 84 | one point | +1 | −423.38978 | 0.858 0.920 3.574 3.615 |
| VASP | supercell | pbesol | 300 eV | 84 | one point | -1 | −413.86466 | 0.910 5.282 5.299 5.312 |
| VASP | supercell | pbesol | 300 eV | 84 | one point | -1 | −413.86194 | 0.919 5.276 5.296 5.313 |
| VASP | supercell | pbesol | 300 eV | 84 | one point | -1 | −414.71888 | 1.171 3.558 4.427 4.541 |
| VASP | supercell | pbesol | 300 eV | 84 | one point | -1 | −413.85328 | 0.906 5.283 5.300 5.314 |
| VASP | supercell | pbesol | 300 eV | 84 | one point | -1 | −414.28524 | 5.237 5.285 5.429 5.519; 0.862 0.918 5.395 5.625 |
| VASP | supercell | pbesol | 300 eV | 84 | one point | -3 | −404.71505 | 3.349 4.601 4.639 4.680 |
| VASP | supercell | pbesol | 300 eV | 84 | one point | -3 | −404.76933 | 3.158 3.301 3.592 3.693 |
| VASP | supercell | pbesol | 300 eV | 84 | one point | -3 | −405.51484 | 3.206 3.702 4.454 4.596 |
| VASP | supercell | pbesol | 300 eV | 84 | one point | -3 | −404.74912 | 3.165 3.345 3.557 3.668 |
| VASP | supercell | pbesol | 300 eV | 84 | one point | -3 | −404.75060 | 3.168 3.382 3.586 3.704 |
| VASP | supercell | pbesol | 300 eV | 84 | one point | +1 | −423.51801 | 0.904 0.955 3.594 3.698 |
| VASP | supercell | pbesol | 300 eV | 84 | one point | -2 | −410.02059 | 3.801 4.860 5.077 5.320; 1.188 3.950 5.309 5.473 |
| VASP | supercell | pbesol | 300 eV | 84 | one point | -2 | −410.02229 | 3.823 4.884 5.095 5.323; 1.195 3.972 5.315 5.484 |
| VASP | supercell | pbesol | 300 eV | 84 | one point |  | −419.48747 | 0.928 4.635 4.892 4.961; 0.884 0.929 5.343 5.428 |
| VASP | supercell | pbesol | 300 eV | 84 | one point |  | −419.48573 | 0.925 4.645 4.901 4.971; 0.883 0.926 5.350 5.434 |
| VASP | supercell | pbesol | 300 eV | 84 | one point |  | −419.48701 | 0.933 4.630 4.885 4.957; 0.885 0.934 5.335 5.423 |
| VASP | supercell | r2scan+rvv10 | 420 eV | 84 | one point |  | −845.87088 | 0.572 0.594 5.760 5.958 |
| VASP | supercell | r2scan+rvv10 | 420 eV | 84 | one point | +1 | −854.05048 | 0.594 0.653 3.478 3.598 |
| VASP | supercell | r2scan+rvv10 | 420 eV | 84 | one point | -1 | −845.21085 | 0.902 3.276 4.492 4.609 |
| VASP | supercell | r2scan+rvv10 | 420 eV | 84 | one point | -2 | −840.79087 | 3.679 4.458 5.294 5.665; 0.981 3.799 5.609 5.827 |
| VASP | supercell | r2scan+rvv10 | 420 eV | 84 | one point |  | −850.47644 | 0.620 3.858 4.936 4.995; 0.584 0.621 5.579 5.636 |
